# A search for the first reaction for S3: Ba3Ta4Ga13

Its self-consistent runs, the preliminary ones and those for corrections included. Energies and band edges depend on the cutoff and k-points, and different programs and functionals share no zero
| Program | Functional | Cutoff (eV) | Cell | Å³/atom | k-points | Energy (eV) | Pressure (GPa) | Largest force (eV/Å) |
| --- | --- | --- | --- | --- | --- | --- | --- | --- |
| VASP | r2scan+rvv10 (spin) | 500 | Ba1Ga2 | 28.707 | 15 | −51.00411 |  | 0.0000 |
| VASP | r2scan+rvv10 | 600 | Ba1Ga2 | 28.272 | 15 | −51.02830 | 0.007 | 0.0000 |
| VASP | r2scan+rvv10 | 600 | Ba1Ga2 | 28.272 | 114 | −51.05437 | 0.222 | 0.0000 |
| VASP | r2scan+rvv10 (spin) | 500 | Ba1Ga4 | 22.231 | 12 | −73.85147 |  | 0.1850 |
| VASP | r2scan+rvv10 | 600 | Ba1Ga4 | 22.126 | 12 | −73.86930 | −0.088 | 0.0120 |
| VASP | r2scan+rvv10 | 600 | Ba1Ga4 | 22.126 | 48 | −73.90116 | −0.183 | 0.2568 |
| VASP | r2scan+rvv10 | 600 | Ba1Ga4 | 22.015 | 48 | −73.90841 | 0.014 | 0.0093 |
| VASP | r2scan+rvv10 (spin) | 500 | Ta6Ga4 | 16.496 | 11 | −351.79909 |  | 0.3472 |
| VASP | r2scan+rvv10 | 600 | Ta6Ga4 | 16.284 | 12 | −351.97831 | 0.094 | 0.0262 |
| VASP | r2scan+rvv10 (spin) | 500 | Ta6Ga4 | 16.284 | 27 | −351.90758 |  | 0.0653 |
| VASP | r2scan+rvv10 | 500 | Ta6Ga4 | 16.284 | 27 | −351.90759 |  | 0.0655 |
| VASP | r2scan+rvv10 | 600 | Ta6Ga4 | 16.284 | 42 | −351.94424 | 0.159 | 0.0367 |
| VASP | r2scan+rvv10 (spin) | 500 | Al10O16 | 9.125 | 8 | −240.58110 |  | 0.3450 |
| VASP | r2scan+rvv10 (spin) | 600 | Al10O16 | 9.067 | 8 | −240.60409 | 0.069 | 0.0064 |
| VASP | r2scan+rvv10 | 500 | Al10O16 | 9.067 | 10 | −240.20848 |  | 0.4661 |
| VASP | r2scan+rvv10 (spin) | 500 | Al10O16 | 9.067 | 10 | −240.61186 |  | 0.0063 |
| VASP | r2scan+rvv10 (spin) | 500 | Al10O16 | 9.067 | 10 | −240.59540 |  | 0.0712 |
| VASP | r2scan+rvv10 (spin) | 500 | Al10O16 | 9.067 | 18 | −240.40146 |  | 0.2677 |
| VASP | r2scan+rvv10 (spin) | 600 | Al10O16 | 9.067 | 24 | −240.60616 | 0.078 | 0.0062 |
| VASP | r2scan+rvv10 (spin) | 500 | Al4O6 | 8.514 | 13 | −95.09788 |  | 0.0292 |
| VASP | r2scan+rvv10 | 600 | Al4O6 | 8.441 | 10 | −95.10422 | 0.030 | 0.0027 |
| VASP | r2scan+rvv10 | 600 | Al4O6 | 8.441 | 32 | −95.10554 | 0.064 | 0.0028 |
| VASP | r2scan+rvv10 (spin) | 500 | Al4O6 | 9.364 | 20 | −94.79500 |  | 0.0631 |
| VASP | r2scan+rvv10 | 600 | Al4O6 | 9.300 | 13 | −94.79479 | 0.026 | 0.0050 |
| VASP | r2scan+rvv10 | 600 | Al4O6 | 9.300 | 69 | −94.79680 | 0.010 | 0.0049 |
| VASP | r2scan+rvv10 (spin) | 500 | Al16O24 | 8.998 | 8 | −379.15759 |  | 0.0680 |
| VASP | r2scan+rvv10 | 600 | Al16O24 | 8.921 | 6 | −379.18509 | −0.020 | 0.0148 |
| VASP | r2scan+rvv10 | 600 | Al16O24 | 8.921 | 18 | −379.18873 | 0.034 | 0.0150 |
| VASP | r2scan+rvv10 (spin) | 500 | Ga13Ta5 | 15.682 | 9 | −400.70076 |  | 0.1103 |
| VASP | r2scan+rvv10 | 600 | Ga13Ta5 | 15.592 | 16 | −400.77332 | 0.040 | 0.0042 |
| VASP | r2scan+rvv10 | 600 | Ga13Ta5 | 15.592 | 48 | −400.76567 | 0.085 | 0.0403 |
| VASP | r2scan+rvv10 (spin) | 500 | Ba8Al24O44 | 12.524 | 5 | −889.91746 |  | 0.0884 |
| VASP | r2scan+rvv10 | 600 | Ba8Al24O44 | 12.393 | 4 | −889.96233 | −0.000 | 0.0139 |
| VASP | r2scan+rvv10 | 600 | Ba8Al24O44 | 12.393 | 10 | −889.96651 | 0.007 | 0.0143 |
| VASP | r2scan+rvv10 (spin) | 500 | Ta1Al1Ga2 | 15.508 | 12 | −80.53081 |  | 0.0000 |
| VASP | r2scan+rvv10 | 600 | Ta1Al1Ga2 | 15.412 | 21 | −80.54630 | 0.027 | 0.0000 |
| VASP | r2scan+rvv10 | 600 | Ta1Al1Ga2 | 15.412 | 180 | −80.54731 | 0.010 | 0.0000 |
| VASP | r2scan+rvv10 (spin) | 500 | Ta1Al3 | 15.606 | 12 | −72.15780 |  | 0.0000 |
| VASP | r2scan+rvv10 | 600 | Ta1Al3 | 15.542 | 21 | −72.17923 | −0.015 | 0.0000 |
| VASP | r2scan+rvv10 | 600 | Ta1Al3 | 15.542 | 180 | −72.18052 | −0.038 | 0.0000 |
